# A search for the first reaction for S3: Ba3Ta4Ga13

Its self-consistent runs, the preliminary ones and those for corrections included. Energies and band edges depend on the cutoff and k-points, and different programs and functionals share no zero
| Program | Functional | Cutoff (eV) | Cell | Å³/atom | k-points | Energy (eV) | Pressure (GPa) | Largest force (eV/Å) |
| --- | --- | --- | --- | --- | --- | --- | --- | --- |
| VASP | r2scan+rvv10 (spin) | 500 | Ba1Ga2 | 28.707 | 15 | −51.00411 |  | 0.0000 |
| VASP | r2scan+rvv10 | 600 | Ba1Ga2 | 28.272 | 15 | −51.02830 | 0.007 | 0.0000 |
| VASP | r2scan+rvv10 | 600 | Ba1Ga2 | 28.272 | 114 | −51.05437 | 0.222 | 0.0000 |
| VASP | r2scan+rvv10 (spin) | 500 | Ba1Ga4 | 22.231 | 12 | −73.85147 |  | 0.1850 |
| VASP | r2scan+rvv10 | 600 | Ba1Ga4 | 22.126 | 12 | −73.86930 | −0.088 | 0.0120 |
| VASP | r2scan+rvv10 | 600 | Ba1Ga4 | 22.126 | 48 | −73.90116 | −0.183 | 0.2568 |
| VASP | r2scan+rvv10 | 600 | Ba1Ga4 | 22.015 | 48 | −73.90841 | 0.014 | 0.0093 |
| VASP | r2scan+rvv10 (spin) | 500 | Ta6Ga4 | 16.496 | 11 | −351.79909 |  | 0.3472 |
| VASP | r2scan+rvv10 | 600 | Ta6Ga4 | 16.284 | 12 | −351.97831 | 0.094 | 0.0262 |
| VASP | r2scan+rvv10 (spin) | 500 | Ta6Ga4 | 16.284 | 27 | −351.90758 |  | 0.0653 |
| VASP | r2scan+rvv10 | 500 | Ta6Ga4 | 16.284 | 27 | −351.90759 |  | 0.0655 |
| VASP | r2scan+rvv10 | 600 | Ta6Ga4 | 16.284 | 42 | −351.94424 | 0.159 | 0.0367 |
| VASP | r2scan+rvv10 (spin) | 500 | Ba4F10 | 16.908 | 8 | −188.24522 |  | 0.0803 |
| VASP | r2scan+rvv10 (spin) | 600 | Ba4F10 | 16.628 | 12 | −188.27630 | −0.019 | 0.0041 |
| VASP | r2scan+rvv10 | 500 | Ba4F10 | 16.628 | 17 | −187.78180 |  | 0.1494 |
| VASP | r2scan+rvv10 (spin) | 500 | Ba4F10 | 16.628 | 17 | −188.26484 |  | 0.0253 |
| VASP | r2scan+rvv10 (spin) | 500 | Ba4F10 | 16.628 | 17 | −187.78176 |  | 0.1479 |
| VASP | r2scan+rvv10 (spin) | 500 | Ba4F10 | 16.628 | 17 | −188.26003 |  | 0.0347 |
| VASP | r2scan+rvv10 (spin) | 500 | Ba4F10 | 16.628 | 17 | −188.25931 |  | 0.0370 |
| VASP | r2scan+rvv10 (spin) | 500 | Ba4F10 | 16.628 | 17 | −188.09513 |  | 0.1722 |
| VASP | r2scan+rvv10 (spin) | 500 | Ba8F20 | 16.628 | 12 | −376.52258 |  | 0.0342 |
| VASP | r2scan+rvv10 (spin) | 600 | Ba4F10 | 16.628 | 42 | −188.26667 | −0.035 | 0.0606 |
| VASP | r2scan+rvv10 (spin) | 500 | Ba1F2 | 19.762 | 10 | −45.63153 |  | 0.0000 |
| VASP | r2scan+rvv10 | 600 | Ba1F2 | 19.520 | 8 | −45.62520 | 0.014 | 0.0000 |
| VASP | r2scan+rvv10 | 600 | Ba1F2 | 19.520 | 20 | −45.62528 | −0.003 | 0.0000 |
| VASP | r2scan+rvv10 (spin) | 500 | Ba4F8 | 17.914 | 10 | −182.44329 |  | 0.0223 |
| VASP | r2scan+rvv10 | 600 | Ba4F8 | 17.558 | 8 | −182.44200 | 0.011 | 0.0232 |
| VASP | r2scan+rvv10 | 600 | Ba4F8 | 17.558 | 28 | −182.44258 | −0.007 | 0.0232 |
| VASP | r2scan+rvv10 (spin) | 500 | Ba2F4 | 17.015 | 10 | −90.81487 |  | 0.0000 |
| VASP | r2scan+rvv10 | 600 | Ba2F4 | 16.470 | 8 | −90.82953 | 0.026 | 0.0000 |
| VASP | r2scan+rvv10 | 600 | Ba2F4 | 16.470 | 24 | −90.82941 | −0.006 | 0.0000 |
| VASP | r2scan+rvv10 (spin) | 500 | Ba10Ga12F4 | 29.162 | 3 | −453.07307 |  | 0.1202 |
| VASP | r2scan+rvv10 | 600 | Ba10Ga12F4 | 28.820 | 3 | −453.11900 | −0.012 | 0.0040 |
| VASP | r2scan+rvv10 | 600 | Ba10Ga12F4 | 28.820 | 7 | −453.10035 | −0.028 | 0.0044 |
| VASP | r2scan+rvv10 (spin) | 500 | Ba8Ta8F56 | 13.642 | 4 | −1062.10216 |  | 0.0711 |
| VASP | r2scan+rvv10 | 600 | Ba8Ta8F56 | 13.154 | 2 | −1062.09346 | 0.069 | 0.0134 |
| VASP | r2scan+rvv10 | 600 | Ba8Ta8F56 | 13.154 | 4 | −1062.09456 | 0.081 | 0.0132 |
